# A search for the easiest sulfiding for S7: TiXeO3

Its self-consistent runs, the preliminary ones and those for corrections included. Energies and band edges depend on the cutoff and k-points, and different programs and functionals share no zero
| Program | Functional | Cutoff (eV) | Cell | Å³/atom | k-points | Energy (eV) | Pressure (GPa) | Largest force (eV/Å) |
| --- | --- | --- | --- | --- | --- | --- | --- | --- |
| VASP | r2scan+rvv10 (spin) | 500 | O8 | 12.975 | 12 | −45.84282 |  | 0.6843 |
| VASP | r2scan+rvv10 (spin) | 600 | O8 | 16.454 | 12 | −46.56325 | 0.070 | 0.0352 |
| VASP | r2scan+rvv10 (spin) | 600 | O8 | 16.393 | 9 | −46.56359 | 0.007 | 0.0042 |
| VASP | r2scan+rvv10 | 500 | O8 | 16.393 | 9 | −40.87265 |  | 0.2181 |
| VASP | r2scan+rvv10 (spin) | 500 | O8 | 16.393 | 9 | −46.54343 |  | 0.1065 |
| VASP | r2scan+rvv10 (spin) | 500 | O8 | 16.393 | 9 | −46.54144 |  | 0.0978 |
| VASP | r2scan+rvv10 (spin) | 500 | O16 | 16.393 | 9 | −93.06973 |  | 0.0946 |
| VASP | r2scan+rvv10 (spin) | 500 | O16 | 16.393 | 10 | −93.08538 |  | 0.0902 |
| VASP | r2scan+rvv10 (spin) | 600 | O8 | 16.393 | 26 | −46.56325 | −0.108 | 0.0045 |
| VASP | r2scan+rvv10 (spin) | 500 | O8 | 12.975 | 24 | −45.84319 |  | 0.6848 |
| VASP | r2scan+rvv10 (spin) | 500 | O8 | 12.975 | 24 | −46.15198 |  | 0.6853 |
| VASP | r2scan+rvv10 (spin) | 500 | O16 | 12.975 | 22 | −92.15458 |  | 0.7489 |
| VASP | r2scan+rvv10 (spin) | 500 | Xe4 | 72.610 | 8 | −93.58586 |  | 0.0000 |
| VASP | r2scan+rvv10 | 600 | Xe4 | 57.810 | 4 | −93.69033 | −0.002 | 0.0000 |
| VASP | r2scan+rvv10 | 600 | Xe4 | 57.743 | 8 | −93.69119 | −0.000 | 0.0000 |
| VASP | r2scan+rvv10 | 600 | Xe4 | 57.743 | 16 | −93.69341 | −0.006 | 0.0000 |
| VASP | r2scan+rvv10 (spin) | 500 | Ti4O8 | 10.222 | 16 | −146.40333 |  | 0.0331 |
| VASP | r2scan+rvv10 | 600 | Ti4O8 | 10.145 | 12 | −146.45188 | 0.024 | 0.0081 |
| VASP | r2scan+rvv10 | 600 | Ti4O8 | 10.145 | 39 | −146.45347 | 0.033 | 0.0082 |
| VASP | r2scan+rvv10 (spin) | 500 | Ti2O4 | 10.403 | 15 | −73.14892 |  | 0.0108 |
| VASP | r2scan+rvv10 | 600 | Ti2O4 | 10.331 | 12 | −73.17050 | 0.100 | 0.0048 |
| VASP | r2scan+rvv10 | 600 | Ti2O4 | 10.331 | 42 | −73.17343 | 0.074 | 0.0068 |
| VASP | r2scan+rvv10 | 600 | S1H2 | 650.000 | 1 | −14.82476 | −0.001 | 0.0001 |
| VASP | r2scan+rvv10 | 600 | S1H2 | 650.000 | 1 | −14.82476 | −0.001 | 0.0002 |
| VASP | r2scan+rvv10 | 600 | O1H2 | 650.000 | 1 | −15.06425 | −0.002 | 0.0013 |
| VASP | r2scan+rvv10 | 600 | O1H2 | 650.000 | 1 | −15.06426 | −0.002 | 0.0012 |
| VASP | r2scan+rvv10 (spin) | 500 | Ti4S4O20 | 12.010 | 8 | −269.55879 |  | 0.1167 |
| VASP | r2scan+rvv10 | 600 | Ti4S4O20 | 11.724 | 6 | −269.73210 | 0.052 | 0.0316 |
| VASP | r2scan+rvv10 | 600 | Ti4S4O20 | 11.724 | 24 | −269.73210 | 0.073 | 0.0326 |
